# More states and competing phases in DFT: Cs6SrCaEuHg2PbCl18

DFT here is VASP in r²SCAN+rVV10.

Cs4HgCl6, as DFT relaxed it:
R-3c; a 12.796, b 12.796, c 16.405, α 90.0, β 90.0, γ 120.0
Cs 6a 0.333 0.667 0.417
Cs 18e 0.000 0.370 0.250
Hg 6b 0.333 0.667 0.167
Cl 36f 0.839 0.816 0.096
Cs has 6 or 8 Cl at 3.37–3.59 Å; Hg has 6 Cl at 2.72 Å.

The relaxation of Cs4HgCl6 on the coarser k-mesh, printed by the script:
step   energy/eV  volume/Å³  force/(eV/Å)  pressure/GPa  cycles
   1  -418.92804    803.857        0.0367        -0.509       9
   2  -418.96691    787.885        0.0353        -0.202      10
   3  -418.98293    775.374         0.006         0.069      10

VASP's OSZICAR for Cs4HgCl6, on the final 3×3×3 k-mesh:
       N       E                     dE             d eps       ncg     rms          rms(c)
DAV:   1    -0.419001647904E+03   -0.41900E+03   -0.52828E+00  1824   0.983E+00    0.464E+00
DAV:   2    -0.418987856452E+03    0.13791E-01   -0.21854E-01  2432   0.252E+00    0.306E+00
DAV:   3    -0.418983623632E+03    0.42328E-02   -0.75651E-02  2160   0.118E+00    0.714E-01
DAV:   4    -0.418983410886E+03    0.21275E-03   -0.78359E-03  2376   0.510E-01    0.564E-01
DAV:   5    -0.418983553331E+03   -0.14244E-03   -0.12822E-03  2320   0.177E-01    0.126E-01
DAV:   6    -0.418983551357E+03    0.19738E-05   -0.23129E-04  2088   0.109E-01    0.969E-02
DAV:   7    -0.418983588368E+03   -0.37011E-04   -0.57346E-05  1696   0.278E-02    0.580E-02
DAV:   8    -0.418983575595E+03    0.12773E-04   -0.83336E-06  1184   0.216E-02    0.114E-02
DAV:   9    -0.418983575362E+03    0.23247E-06   -0.33033E-06  1056   0.109E-02
   1 F= -.41898358E+03 E0= -.41898358E+03  d E =-.159441E-55

Cs4CaCl6, as DFT relaxed it:
R-3c; a 12.900, b 12.900, c 16.526, α 90.0, β 90.0, γ 120.0
Cs 18e 0.000 0.367 0.250
Cs 6a 0.333 0.667 0.417
Ca 6b 0.333 0.667 0.167
Cl 36f 0.977 0.161 0.096
Cs has 6 or 8 Cl at 3.39–3.61 Å; Ca has 6 Cl at 2.75 Å.

The relaxation of Cs4CaCl6 on the coarser k-mesh, printed by the script:
step   energy/eV  volume/Å³  force/(eV/Å)  pressure/GPa  cycles
   1   -356.6362    826.894        0.0283        -0.529       9
   2  -356.68512    810.464        0.0288        -0.254      11
   3  -356.70932    791.074        0.0066          0.09      10
   4   -356.7099    793.853        0.0026         0.027      11

VASP's OSZICAR for Cs4CaCl6, on the final 3×3×3 k-mesh:
       N       E                     dE             d eps       ncg     rms          rms(c)
DAV:   1    -0.356986287561E+03   -0.35699E+03   -0.79945E+00  1880   0.101E+01    0.605E+00
DAV:   2    -0.356771327256E+03    0.21496E+00   -0.63167E-01  2256   0.447E+00    0.302E+00
DAV:   3    -0.356709780216E+03    0.61547E-01   -0.28599E-01  1872   0.151E+00    0.187E+00
DAV:   4    -0.356711708619E+03   -0.19284E-02   -0.27267E-02  2168   0.729E-01    0.741E-01
DAV:   5    -0.356710673214E+03    0.10354E-02   -0.76513E-03  2040   0.270E-01    0.232E-01
DAV:   6    -0.356710772843E+03   -0.99628E-04   -0.10101E-03  2324   0.131E-01    0.154E-01
DAV:   7    -0.356710820762E+03   -0.47919E-04   -0.12053E-04  2128   0.496E-02    0.518E-02
DAV:   8    -0.356710791376E+03    0.29385E-04   -0.42696E-05  1504   0.221E-02    0.304E-02
DAV:   9    -0.356710790875E+03    0.50123E-06   -0.58457E-06  1112   0.155E-02
   1 F= -.35671079E+03 E0= -.35671079E+03  d E =-.249004E-15

Cs4Hg3Cl10, as DFT relaxed it:
I4/mmm; a 5.299, b 5.299, c 37.692, α 90.0, β 90.0, γ 90.0
Cs 4e 0.000 0.000 0.568
Cs 4e 0.500 0.500 0.801
Hg 4e 0.500 0.500 0.641
Hg 2a 0.000 0.000 0.000
Cl 8g 0.500 0.000 0.637
Cl 4e 0.500 0.500 0.570
Cl 4e 0.500 0.500 0.710
Cl 4c 0.000 0.500 0.000
Cs has 9 or 12 Cl at 3.43–3.77 Å; Hg has 6 Cl at 2.60–2.68 Å.

The relaxation of Cs4Hg3Cl10 on the coarser k-mesh, printed by the script:
step   energy/eV  volume/Å³  force/(eV/Å)  pressure/GPa  cycles
   1  -335.33215    546.051         0.062        -0.741       8
   2  -335.36897    535.202        0.0692        -0.257      11
   3   -335.3771    529.281        0.0165         0.096      14

VASP's OSZICAR for Cs4Hg3Cl10, on the final 5×5×2 k-mesh:
       N       E                     dE             d eps       ncg     rms          rms(c)
DAV:   1    -0.335410707862E+03   -0.33541E+03   -0.42186E+00  4726   0.120E+01    0.391E+00
DAV:   2    -0.335390876864E+03    0.19831E-01   -0.18623E-01  6120   0.352E+00    0.263E+00
DAV:   3    -0.335391919124E+03   -0.10423E-02   -0.64871E-02  5634   0.163E+00    0.867E-01
DAV:   4    -0.335391438084E+03    0.48104E-03   -0.90609E-03  5880   0.838E-01    0.535E-01
DAV:   5    -0.335391795565E+03   -0.35748E-03   -0.23864E-03  5918   0.215E-01    0.194E-01
DAV:   6    -0.335391626489E+03    0.16908E-03   -0.71238E-04  5744   0.259E-01    0.731E-02
DAV:   7    -0.335391652366E+03   -0.25877E-04   -0.19178E-04  5696   0.517E-02    0.686E-02
DAV:   8    -0.335391653192E+03   -0.82605E-06   -0.71691E-06  3344   0.227E-02
   1 F= -.33539165E+03 E0= -.33539165E+03  d E =-.835186E-28

Cs4SrCl6, as DFT relaxed it:
R-3c; a 13.048, b 13.048, c 16.646, α 90.0, β 90.0, γ 120.0
Cs 18e 0.667 0.703 0.083
Cs 6a 0.333 0.667 0.917
Sr 6b 0.000 0.000 0.000
Cl 36f 0.307 0.831 0.267
Cs has 6 or 8 Cl at 3.42–3.66 Å; Sr has 6 Cl at 2.87 Å.

The relaxation of Cs4SrCl6 on the coarser k-mesh, printed by the script:
step   energy/eV  volume/Å³  force/(eV/Å)  pressure/GPa  cycles
   1  -372.44338    856.485        0.0261        -0.544       9
   2  -372.49462    839.468        0.0283        -0.267      12
   3  -372.52027    818.036        0.0059         0.069      13

VASP's OSZICAR for Cs4SrCl6, on the final 3×3×3 k-mesh:
       N       E                     dE             d eps       ncg     rms          rms(c)
DAV:   1    -0.372544783769E+03   -0.37254E+03   -0.46980E+00  1452   0.820E+00    0.184E+01
DAV:   2    -0.372529598470E+03    0.15185E-01   -0.16488E-01  2040   0.183E+00    0.104E+01
DAV:   3    -0.372520790938E+03    0.88075E-02   -0.10482E-01  1616   0.971E-01    0.186E+00
DAV:   4    -0.372520471404E+03    0.31953E-03   -0.17629E-02  1704   0.475E-01    0.160E+00
DAV:   5    -0.372520538526E+03   -0.67122E-04   -0.19292E-03  1928   0.145E-01    0.472E-01
DAV:   6    -0.372520570532E+03   -0.32006E-04   -0.10505E-04  1776   0.360E-02    0.391E-01
DAV:   7    -0.372520577418E+03   -0.68859E-05   -0.87658E-05  1544   0.255E-02    0.433E-02
DAV:   8    -0.372520575432E+03    0.19854E-05   -0.74693E-06  1104   0.109E-02
   1 F= -.37252058E+03 E0= -.37252058E+03  d E =-.244396E-19

CsHg2Cl5, as DFT relaxed it:
P21/m; a 8.219, b 6.044, c 9.593, α 90.0, β 102.6, γ 90.0
Cs 2e 0.525 0.750 0.218
Hg 2e 0.036 0.250 0.125
Hg 2e 0.852 0.250 0.514
Cl 2e 0.076 0.750 0.200
Cl 2e 0.439 0.750 0.560
Cl 2e 0.310 0.250 0.097
Cl 2e 0.762 0.250 0.153
Cl 2e 0.868 0.750 0.525
Cs has 11 Cl at 3.51–3.82 Å; Hg has 2 or 3 Cl at 2.33–2.68 Å.

The relaxation of CsHg2Cl5 on the coarser k-mesh, printed by the script:
step   energy/eV  volume/Å³  force/(eV/Å)  pressure/GPa  cycles
   1  -324.35368    503.793        0.0674        -0.751       9
   2  -324.39046    493.779         0.068        -0.519      13
   3  -324.43112    476.914        0.0425         0.009      13
   4  -324.43926    473.721        0.0445         0.154      13
   5  -324.44678    469.941        0.0613         0.286      14
   6  -324.45457    470.485        0.0762         0.256      13
   7  -324.45971    470.191        0.1745         0.238      14
   8  -324.46582    472.981        0.0605         0.059      12
   9  -324.47034    472.357        0.0386         0.002      14
  10  -324.47449    470.672        0.0911        -0.046      13
  11   -324.4782    469.975        0.0676        -0.012      11
  12  -324.48997    467.493        0.1873         -0.04      12
  13  -324.48801    464.944        0.4324        -0.211      14
  14  -324.50054     464.09        0.2439         0.072      12
  15  -324.50626    462.279        0.3475         0.089      13
  16  -324.51711    464.028        0.2251         0.013      12
  17  -324.53092    464.186        0.1731         0.051      12
  18  -324.54161    463.918        0.1344         0.005      13
  19  -324.54844    465.898        0.0495         0.065      13
  20  -324.54764    465.161        0.0671          0.02      12
  21  -324.55037     464.93        0.0291         0.078      12
  22   -324.5505    465.011        0.0149         0.067      12

VASP's OSZICAR for CsHg2Cl5, on the final 4×3×3 k-mesh:
       N       E                     dE             d eps       ncg     rms          rms(c)
DAV:   1    -0.324573548328E+03   -0.32457E+03   -0.36181E+00  4028   0.123E+01    0.365E+00
DAV:   2    -0.324561325670E+03    0.12223E-01   -0.18488E-01  5088   0.350E+00    0.238E+00
DAV:   3    -0.324562612951E+03   -0.12873E-02   -0.45411E-02  4782   0.147E+00    0.706E-01
DAV:   4    -0.324562378073E+03    0.23488E-03   -0.70652E-03  4840   0.794E-01    0.439E-01
DAV:   5    -0.324562575736E+03   -0.19766E-03   -0.14531E-03  4790   0.153E-01    0.138E-01
DAV:   6    -0.324562506356E+03    0.69380E-04   -0.31959E-04  4824   0.203E-01    0.468E-02
DAV:   7    -0.324562518815E+03   -0.12459E-04   -0.81969E-05  3918   0.349E-02    0.433E-02
DAV:   8    -0.324562523144E+03   -0.43288E-05   -0.39840E-06  2384   0.199E-02
   1 F= -.32456252E+03 E0= -.32456252E+03  d E =-.320144E-28

CsCl, as DFT relaxed it:
Pm-3m; a 4.085, b 4.085, c 4.085, α 90.0, β 90.0, γ 90.0
Cs 1a 0.000 0.000 0.000
Cl 1b 0.500 0.500 0.500
Cs has 8 Cl at 3.54 Å.

The relaxation of CsCl on the coarser k-mesh, printed by the script:
step  energy/eV  volume/Å³  force/(eV/Å)  pressure/GPa  cycles
   1  -36.63282     71.138             0        -0.738       6
   2  -36.63814     69.725             0        -0.378      11
   3  -36.64001     68.144             0         0.084      11

VASP's OSZICAR for CsCl, on the final 6×6×6 k-mesh:
       N       E                     dE             d eps       ncg     rms          rms(c)
DAV:   1    -0.366392845133E+02   -0.36639E+02   -0.39684E-01  1312   0.259E+00    0.147E+00
DAV:   2    -0.366399583766E+02   -0.67386E-03   -0.67463E-03  1824   0.420E-01    0.980E-01
DAV:   3    -0.366402564879E+02   -0.29811E-03   -0.11122E-03  1552   0.120E-01    0.171E-01
DAV:   4    -0.366402760508E+02   -0.19563E-04   -0.61549E-05  1472   0.338E-02    0.844E-02
DAV:   5    -0.366402853504E+02   -0.92996E-05   -0.81072E-06  1776   0.110E-02    0.195E-02
DAV:   6    -0.366402859172E+02   -0.56683E-06   -0.98026E-07  1504   0.319E-03
   1 F= -.36640286E+02 E0= -.36640286E+02  d E =-.365901E-19

Cs4Pb3Cl10, as DFT relaxed it:
I4/mmm; a 5.601, b 5.601, c 39.545, α 90.0, β 90.0, γ 90.0
Cs 4e 0.000 0.000 0.569
Cs 4e 0.500 0.500 0.800
Pb 4e 0.500 0.500 0.644
Pb 2a 0.000 0.000 0.000
Cl 8g 0.500 0.000 0.640
Cl 4e 0.500 0.500 0.571
Cl 4e 0.500 0.500 0.715
Cl 4c 0.000 0.500 0.000
Cs has 9 or 12 Cl at 3.37–4.00 Å; Pb has 6 Cl at 2.80–2.86 Å.

The relaxation of Cs4Pb3Cl10 on the coarser k-mesh, printed by the script:
step   energy/eV  volume/Å³  force/(eV/Å)  pressure/GPa  cycles
   1  -360.76736    642.705        0.0876        -0.654       7
   2  -360.80899    629.936        0.1025        -0.288      10
   3  -360.82333    618.714        0.0125         0.092      10
   4  -360.82376    620.234        0.0021         0.054      11

VASP's OSZICAR for Cs4Pb3Cl10, on the final 4×4×2 k-mesh:
       N       E                     dE             d eps       ncg     rms          rms(c)
DAV:   1    -0.360603543106E+03   -0.36060E+03   -0.28501E+00  2576   0.104E+01    0.314E+00
DAV:   2    -0.360616780987E+03   -0.13238E-01   -0.20696E-01  3472   0.305E+00    0.256E+00
DAV:   3    -0.360618402364E+03   -0.16214E-02   -0.84943E-03  3096   0.621E-01    0.125E+00
DAV:   4    -0.360619173382E+03   -0.77102E-03   -0.31110E-03  3032   0.345E-01    0.158E-01
DAV:   5    -0.360619245315E+03   -0.71932E-04   -0.43928E-04  3360   0.116E-01    0.489E-02
DAV:   6    -0.360619251652E+03   -0.63372E-05   -0.42330E-05  2904   0.337E-02    0.284E-02
DAV:   7    -0.360619255013E+03   -0.33608E-05   -0.87101E-06  1896   0.183E-02
   1 F= -.36061926E+03 E0= -.36061926E+03  d E =-.374405E-59

PbCl2, as DFT relaxed it:
Pnma; a 7.561, b 4.524, c 9.057, α 90.0, β 90.0, γ 90.0
Pb 4c 0.262 0.250 0.903
Cl 4c 0.479 0.250 0.162
Cl 4c 0.642 0.750 0.425
Pb has 7 Cl at 2.86–3.06 Å.

The relaxation of PbCl2 on the coarser k-mesh, printed by the script:
step   energy/eV  volume/Å³  force/(eV/Å)  pressure/GPa  cycles
   1  -285.53216     322.66        0.0293        -0.937       7
   2  -285.56794    316.246        0.0355        -0.426      10
   3  -285.58114    308.623        0.0105         0.167       9
   4  -285.58222    309.749        0.0048         0.084      11

VASP's OSZICAR for PbCl2, on the final 5×3×3 k-mesh:
       N       E                     dE             d eps       ncg     rms          rms(c)
DAV:   1    -0.285571425168E+03   -0.28557E+03   -0.21038E+00  2272   0.125E+01    0.164E+00
DAV:   2    -0.285580968894E+03   -0.95437E-02   -0.17902E-01  3248   0.344E+00    0.144E+00
DAV:   3    -0.285582465440E+03   -0.14965E-02   -0.95142E-03  3160   0.978E-01    0.497E-01
DAV:   4    -0.285582999090E+03   -0.53365E-03   -0.83049E-04  3040   0.220E-01    0.144E-01
DAV:   5    -0.285583069169E+03   -0.70078E-04   -0.13503E-04  2920   0.731E-02    0.235E-02
DAV:   6    -0.285583076552E+03   -0.73835E-05   -0.12929E-05  1840   0.259E-02    0.919E-03
DAV:   7    -0.285583079133E+03   -0.25812E-05   -0.33020E-06  1248   0.214E-02
   1 F= -.28558308E+03 E0= -.28558308E+03  d E =-.271178E-91

Cs2PbCl4, as DFT relaxed it:
I4/mmm; a 5.568, b 5.568, c 17.282, α 90.0, β 90.0, γ 90.0
Cs 4e 0.500 0.500 0.860
Pb 2a 0.000 0.000 0.000
Cl 4e 0.500 0.500 0.665
Cl 4c 0.500 0.000 0.000
Cs has 9 Cl at 3.36–3.96 Å; Pb has 6 Cl at 2.78–2.86 Å.

The relaxation of Cs2PbCl4 on the coarser k-mesh, printed by the script:
step   energy/eV  volume/Å³  force/(eV/Å)  pressure/GPa  cycles
   1  -144.61528    276.756        0.0165        -0.546       8
   2  -144.62907    271.258        0.0202        -0.187      11
   3  -144.63227    267.864        0.0049         0.057      10

VASP's OSZICAR for Cs2PbCl4, on the final 5×5×3 k-mesh:
       N       E                     dE             d eps       ncg     rms          rms(c)
DAV:   1    -0.144576527924E+03   -0.14458E+03   -0.11555E+00  2472   0.901E+00    0.217E+00
DAV:   2    -0.144575059265E+03    0.14687E-02   -0.53748E-02  3044   0.181E+00    0.156E+00
DAV:   3    -0.144575451926E+03   -0.39266E-03   -0.23101E-02  3140   0.111E+00    0.190E-01
DAV:   4    -0.144574927540E+03    0.52439E-03   -0.26230E-03  2976   0.333E-01    0.111E-01
DAV:   5    -0.144574950614E+03   -0.23074E-04   -0.64148E-04  3460   0.127E-01    0.320E-02
DAV:   6    -0.144574953748E+03   -0.31341E-05   -0.54115E-05  3044   0.545E-02    0.241E-02
DAV:   7    -0.144574962052E+03   -0.83040E-05   -0.10839E-05  2572   0.241E-02    0.509E-03
DAV:   8    -0.144574960935E+03    0.11176E-05   -0.16420E-06  2020   0.129E-02
   1 F= -.14457496E+03 E0= -.14457496E+03  d E =-.653748E-48

Sr4PbCl10, as DFT relaxed it:
I4/m; a 10.993, b 10.993, c 6.953, α 90.0, β 90.0, γ 90.0
Sr 8h 0.100 0.300 0.500
Pb 2a 0.000 0.000 0.000
Cl 4d 0.000 0.500 0.250
Cl 16i 0.100 0.800 0.750
Sr has 8 Cl at 3.01 Å; Pb has 8 Cl at 3.01 Å.

The relaxation of Sr4PbCl10 on the coarser k-mesh, printed by the script:
step   energy/eV  volume/Å³  force/(eV/Å)  pressure/GPa  cycles
   1  -230.28567    427.482        0.0107         -0.62       8
   2  -230.30114    418.989        0.0108          0.17      11
   3  -230.30166    420.104        0.0014         0.119      11

VASP's OSZICAR for Sr4PbCl10, on the final 4×3×3 k-mesh:
       N       E                     dE             d eps       ncg     rms          rms(c)
DAV:   1    -0.230289943886E+03   -0.23029E+03   -0.29583E+00  3376   0.108E+01    0.164E+01
DAV:   2    -0.230301325610E+03   -0.11382E-01   -0.15916E-01  4408   0.226E+00    0.102E+01
DAV:   3    -0.230303159493E+03   -0.18339E-02   -0.41370E-02  4380   0.149E+00    0.255E+00
DAV:   4    -0.230302439497E+03    0.72000E-03   -0.13689E-02  3780   0.716E-01    0.116E+00
DAV:   5    -0.230302463892E+03   -0.24396E-04   -0.14998E-03  4012   0.176E-01    0.113E-01
DAV:   6    -0.230302456372E+03    0.75208E-05   -0.20468E-04  4464   0.666E-02    0.167E-01
DAV:   7    -0.230302454466E+03    0.19057E-05   -0.16737E-05  3304   0.252E-02
   1 F= -.23030245E+03 E0= -.23030245E+03  d E =-.387968E-24

Cs4Sr3Cl10, as DFT relaxed it:
I4/mmm; a 5.610, b 5.610, c 39.502, α 90.0, β 90.0, γ 90.0
Cs 4e 0.000 0.000 0.569
Cs 4e 0.500 0.500 0.799
Sr 4e 0.500 0.500 0.643
Sr 2a 0.000 0.000 0.000
Cl 8g 0.500 0.000 0.639
Cl 4e 0.500 0.500 0.571
Cl 4e 0.500 0.500 0.714
Cl 4c 0.000 0.500 0.000
Cs has 9 or 12 Cl at 3.35–4.00 Å; Sr has 6 Cl at 2.81–2.84 Å.

The relaxation of Cs4Sr3Cl10 on the coarser k-mesh, printed by the script:
step   energy/eV  volume/Å³  force/(eV/Å)  pressure/GPa  cycles
   1  -265.51231    639.677        0.0325        -0.504      10
   2   -265.5415    626.968        0.0272        -0.118      14
   3   -265.5454    621.697        0.0095         0.053      14

VASP's OSZICAR for Cs4Sr3Cl10, on the final 4×4×2 k-mesh:
       N       E                     dE             d eps       ncg     rms          rms(c)
DAV:   1    -0.265561961410E+03   -0.26556E+03   -0.35739E+00  1928   0.824E+00    0.215E+01
DAV:   2    -0.265555909986E+03    0.60514E-02   -0.13112E-01  2784   0.169E+00    0.132E+01
DAV:   3    -0.265555045257E+03    0.86473E-03   -0.69322E-02  2184   0.930E-01    0.337E+00
DAV:   4    -0.265553399133E+03    0.16461E-02   -0.15051E-02  2208   0.452E-01    0.147E+00
DAV:   5    -0.265553181323E+03    0.21781E-03   -0.13238E-03  2492   0.132E-01    0.334E-01
DAV:   6    -0.265553153711E+03    0.27611E-04   -0.19041E-04  2780   0.462E-02    0.229E-01
DAV:   7    -0.265553133285E+03    0.20426E-04   -0.53423E-05  2336   0.278E-02    0.184E-02
DAV:   8    -0.265553130321E+03    0.29647E-05   -0.13978E-05  2136   0.152E-02
   1 F= -.26555313E+03 E0= -.26555313E+03  d E =-.863012E-11

Cs3Sr2Cl7, as DFT relaxed it:
I4/mmm; a 5.604, b 5.604, c 28.295, α 90.0, β 90.0, γ 90.0
Cs 4e 0.000 0.000 0.682
Cs 2b 0.500 0.500 0.000
Sr 4e 0.000 0.000 0.900
Cl 8g 0.000 0.500 0.904
Cl 4e 0.000 0.000 0.800
Cl 2a 0.000 0.000 0.000
Cs has 9 or 12 Cl at 3.35–4.00 Å; Sr has 6 Cl at 2.80–2.84 Å.

The relaxation of Cs3Sr2Cl7 on the coarser k-mesh, printed by the script:
step   energy/eV  volume/Å³  force/(eV/Å)  pressure/GPa  cycles
   1   -189.1943    457.386        0.0405         -0.47      11
   2   -189.2149    448.298        0.0374          -0.1      12
   3  -189.21886     444.26        0.0068         0.055      13

VASP's OSZICAR for Cs3Sr2Cl7, on the final 4×4×2 k-mesh:
       N       E                     dE             d eps       ncg     rms          rms(c)
DAV:   1    -0.189291384403E+03   -0.18929E+03   -0.29915E+00  1464   0.834E+00    0.209E+01
DAV:   2    -0.189243007886E+03    0.48377E-01   -0.20224E-01  1744   0.242E+00    0.112E+01
DAV:   3    -0.189226275407E+03    0.16732E-01   -0.18272E-01  1624   0.166E+00    0.125E+00
DAV:   4    -0.189224139545E+03    0.21359E-02   -0.26688E-02  1768   0.665E-01    0.115E+00
DAV:   5    -0.189224005705E+03    0.13384E-03   -0.18490E-03  1864   0.183E-01    0.308E-01
DAV:   6    -0.189223953174E+03    0.52531E-04   -0.45674E-04  1896   0.846E-02    0.189E-01
DAV:   7    -0.189223936510E+03    0.16665E-04   -0.58637E-05  1896   0.403E-02    0.189E-02
DAV:   8    -0.189223935583E+03    0.92629E-06   -0.22228E-05  1688   0.143E-02
   1 F= -.18922394E+03 E0= -.18922394E+03  d E =-.204503E-16
